# Charges and bonding: NaTi3Al3Br4Cl18, polymorph S424

Calculated with VASP (r²SCAN+rVV10, r²SCAN and HSE06).

The nominal charges in NaTi3Al3Br4Cl18 are Na +1, Ti +4, Al +3, Br -1 and Cl -1.

Charges and bonding of NaTi3Al3Br4Cl18 in polymorph S424
Structure: S424 (P1), 58 atoms
Method: Bader basins of the density in r²SCAN with rVV10, by critic2

Bader charges (e) and basin volumes (Å³), as each element's mean (± is the change with lighter settings and to HSE06, and at least 0.01)
Na: +0.89 ± 0.01, nominal charge +1, volume 9.4
Ti: +1.95 ± 0.06, nominal charge +4, volume 10.0, sites from +1.92 to +1.97
Al: +2.39 ± 0.02, nominal charge +3, volume 4.8
Br: -0.44 ± 0.01, nominal charge -1, volume 42.6, sites from -0.46 to -0.42
Cl: -0.68 ± 0.01, nominal charge -1, volume 35.5, sites from -0.83 to -0.48
Nominal charges are assumed with the formula, for every polymorph alike, and need not be this structure's oxidation states

Hirshfeld charges (e), as each element's mean
Na +0.18, Ti +0.39, Al +0.30, Br -0.08, Cl -0.11

Least density on the line between neighbours (e/Å³), as a mean, with their mean distance and the ELF there
Ti–Cl: 0.71 at 2.18 Å, ELF 0.33
Ti–Br: 0.62 at 2.32 Å, ELF 0.38
Al–Cl: 0.47 at 2.16 Å, ELF 0.80
Na–Cl: 0.08 at 2.79 Å, ELF 0.02
Na–Al: 0.05 at 3.38 Å, ELF 0.02
Only the outer shell of Al counts in this ELF, which raises it beside that element even where a bond is ionic. A high value there doesn't show covalent bonding.

Range of the smooth density's electrostatic energy at the nuclei, among each element's sites (eV; not core levels: no exchange, correlation or one-centre terms)
Na 0.01, Ti 0.44, Al 0.44, Br 0.36, Cl 1.73

Wall time and hardware
Rough PBE steps, only to start the orbitals (for the charges), in VASP at 600 eV, 58 atoms of S424 (P1), 8 k-points, 260 bands: 910 s on 16 CPU cores (AMD EPYC)
r²SCAN+rVV10, self-consistent (for the charges), in VASP at 600 eV, 58 atoms of S424 (P1), 8 k-points, 260 bands: 1636 s on 16 CPU cores (AMD EPYC)
r²SCAN+rVV10, ELF of converged orbitals (for the charges), in VASP at 600 eV, 58 atoms of S424 (P1), 8 k-points, 260 bands: 38 s on 16 CPU cores (AMD EPYC)
Rough PBE steps, only to start the orbitals (for the charges' error bars), in VASP at 500 eV, 58 atoms of S424 (P1), 2 k-points, 260 bands: 167 s on 16 CPU cores (AMD EPYC)
r²SCAN, self-consistent (for the charges' error bars), in VASP at 500 eV, 58 atoms of S424 (P1), 2 k-points, 260 bands: 235 s on 16 CPU cores (AMD EPYC)
HSE06, self-consistent from converged r²SCAN orbitals (for the charges' error bars), in VASP at 500 eV, 58 atoms of S424 (P1), 2 k-points, 240 bands: 1103 s on 16 CPU cores (AMD EPYC)
Bader basins in critic2, 58 atoms of S424 (P1), grid 160×240×240: 41.1 s with 16 CPU threads (AMD EPYC)
Hirshfeld charges in critic2, 58 atoms of S424 (P1), grid 160×240×240: 58.8 s with 16 CPU threads (AMD EPYC)
